# The study of a defect for S7: In3Ag3N4O16

Its self-consistent runs, the preliminary ones and those for corrections included. Energies and band edges depend on the cutoff and k-points, and different programs and functionals share no zero. A gap that is reported also takes in k-points off these meshes
| Program | Functional | Cutoff (eV) | Cell | Å³/atom | k-points | Energy (eV) | Band edges on its mesh (eV) | Pressure (GPa) | Largest force (eV/Å) |
| --- | --- | --- | --- | --- | --- | --- | --- | --- | --- |
| Our DFT code | r2scan+rvv10 | 500 | Ag6In6N8O32 | 12.377 | 10 | −100486.74442 | 6.4361 8.2398 | −0.109 | 0.0709 |
| Our DFT code | r2scan+rvv10 | 500 | Ag6In6N8O32 | 12.427 | 10 | −100486.76517 | 6.4343 8.1804 | 0.005 | 0.0063 |
| Our DFT code | r2scan+rvv10 | 500 | Ag6In6N8O32 | 12.427 | 37 | −100486.76524 | 6.4273 8.1804 | 0.005 | 0.0064 |
| Our DFT code | r2scan (the frozen core as stored) | 500 | Ag6In6N8O32 | 12.427 | 10 | −100519.45868 | 6.4439 8.2289 | 1.227 | 0.0920 |
| Our DFT code | r2scan (the frozen core as stored) | 500 | Ag6In6N8O32 | 12.427 | 37 | −100519.45875 | 6.4366 8.2289 | 1.227 | 0.0920 |
| Our DFT code | r2scan (the frozen core as stored) | 500 | Ag6In6N8O32 | 12.427 | 37 | −100519.45875 | 6.4366 8.2289 |  |  |
| Our DFT code | hse06 (the frozen core as stored) | 500 | Ag6In6N8O32 | 12.427 | 6 | −100343.00671 | 5.5595 8.5644 |  |  |
| Our DFT code | r2scan (the frozen core as stored) | 500 | Ag6In6N8O32 | 12.427 | 22 | −100519.45872 | 6.4366 8.2289 | 1.227 | 0.0920 |
| VASP | r2scan | 420 | Ag6In6N8O32 | 12.427 | 22 | −562.13514 |  | −0.365 | 0.6991 |
| VASP | r2scan+rvv10 | 420 | Ag6In6N8O32 | 12.427 | 22 | −550.73848 |  | −1.528 | 0.7779 |
| Our DFT code | r2scan | 500 | Ag6In6N8O32 | 12.427 | 10 | −100519.51386 | 6.4448 8.2310 | 1.240 | 0.0803 |
| Our DFT code | r2scan | 500 | Ag6In6N8O32 | 12.427 | 37 | −100519.51393 | 6.4376 8.2310 | 1.240 | 0.0804 |
| Our DFT code | r2scan | 500 | Ag6In6N8O32 | 12.427 | 10 | −100519.51386 | 6.4448 8.2310 |  |  |
| Our DFT code | r2scan | 500 | Ag6In6N8O32 | 12.427 | 16 | −100519.51383 | 6.4429 8.2310 |  |  |
| VASP | r2scan+rvv10 | 420 | Ag1 | 17.278 | 104 | −21.03347 |  | −1.804 | 0.0000 |
| VASP | r2scan+rvv10 | 420 | In1 | 26.256 | 183 | −22.21633 |  | −0.761 | 0.0000 |
| VASP | r2scan+rvv10 | 420 | N2 | 764.940 | 1 | −17.72354 |  | 0.018 | 2.9433 |
| Our DFT code | r2scan+rvv10 (spin) | 500 | In16O24 | 13.093 | 4 | −103410.71493 | 8.2416 9.8526 | −1.341 | 0.0263 |
| Our DFT code | r2scan+rvv10 | 500 | In16O24 | 12.986 | 4 | −103410.73303 | 8.3669 10.0257 | 0.094 | 0.0068 |
| Our DFT code | r2scan+rvv10 | 500 | In16O24 | 12.986 | 11 | −103410.73407 | 8.3668 10.0256 | 0.096 | 0.0069 |
| Our DFT code | r2scan+rvv10 (spin) | 500 | Ag8N8O24 | 13.100 | 10 | −77482.22051 | 5.2561 7.5755 | −1.912 | 0.2197 |
| Our DFT code | r2scan+rvv10 | 500 | Ag8N8O24 | 12.225 | 8 | −77482.54388 | 6.1754 8.5747 | 0.030 | 0.0347 |
| Our DFT code | r2scan+rvv10 | 500 | Ag8N8O24 | 12.225 | 24 | −77482.54403 | 6.1753 8.5747 | 0.030 | 0.0347 |
| Our DFT code | r2scan+rvv10 (spin) | 500 | In1N5O14 | 12.866 | 9 | −15460.50342 | 1.1764 3.5300 | −0.247 | 0.2867 |
| Our DFT code | r2scan+rvv10 | 500 | In1N5O14 | 12.180 | 9 | −15460.56579 | 1.6667 4.0703 | −0.031 | 0.0349 |
| Our DFT code | r2scan+rvv10 | 500 | In1N5O14 | 12.156 | 9 | −15460.56746 | 1.6792 4.0999 | 0.016 | 0.0205 |
| Our DFT code | r2scan+rvv10 | 500 | In1N5O14 | 12.156 | 28 | −15460.56730 | 1.6816 4.0999 | 0.017 | 0.0205 |
| Our DFT code | r2scan+rvv10 (spin) | 500 | Ag2N4O12 | 14.015 | 17 | −23535.16048 | 2.3430 2.6973 | −0.980 | 0.2617 |
| Our DFT code | r2scan+rvv10 (spin) | 500 | Ag2N4O12 | 12.084 | 17 | −23535.45795 | 3.8312 4.2492 | 0.018 | 0.0317 |
| Our DFT code | r2scan+rvv10 (spin) | 500 | Ag2N4O12 | 12.084 | 20 | −23535.45797 | 3.8313 4.2434 | 0.018 | 0.0317 |
| Our DFT code | r2scan+rvv10 (spin) | 500 | Ag2N4O12 | 12.084 | 66 | −23535.45793 | 3.8313 4.2433 | 0.018 | 0.0317 |
| Our DFT code | r2scan+rvv10 | 420 | Ag2N4O12 | 12.084 | 22 | −23535.08079 |  | 0.220 | 0.2072 |
| Our DFT code | r2scan+rvv10 (spin) | 420 | Ag2N4O12 | 12.084 | 22 | −23535.37096 | 3.8315 4.2484 | 0.049 | 0.0319 |
| Our DFT code | r2scan+rvv10 (spin) | 420 | Ag2N4O12 | 12.084 | 31 | −23535.36890 | 3.7191 4.4309 | 0.001 | 0.0415 |
| Our DFT code | r2scan+rvv10 (spin) | 420 | Ag4N8O24 | 12.084 | 12 | −47070.73674 | 3.8002 4.2438 | 0.049 | 0.0325 |
| Our DFT code | r2scan+rvv10 (spin) | 420 | Ag2N4O12 | 12.084 | 22 | −23535.37052 | 3.8314 4.2426 | 0.049 | 0.0319 |
| Our DFT code | r2scan+rvv10 (spin) | 500 | Ag2N4O12 | 12.084 | 58 | −23535.45794 | 3.8313 4.2478 | 0.018 | 0.0317 |
| Our DFT code | r2scan+rvv10 (spin) | 420 | Ag2N4O12 | 14.015 | 28 | −23535.07524 | 2.3437 2.6958 | −0.957 | 0.2663 |
| Our DFT code | r2scan+rvv10 (spin) | 420 | Ag2N4O12 | 14.015 | 38 | −23535.07785 | 2.1806 2.9267 | −1.005 | 0.2517 |
| Our DFT code | r2scan+rvv10 (spin) | 420 | Ag4N8O24 | 14.015 | 14 | −47070.14998 | 2.3085 2.6958 | −0.957 | 0.2663 |

Its other runs
| Program | Run | Functional | Cutoff or basis | Atoms | k-mesh | Charge | Energy (eV) | Levels round the gap (eV) |
| --- | --- | --- | --- | --- | --- | --- | --- | --- |
| VASP | supercell | pbesol | 420 eV | 104 | one point |  | −611.39436 | 2.699 2.727 4.101 4.334 |
| VASP | supercell | pbesol | 420 eV | 103 | one point | -1 | −605.27220 | 2.554 2.584 3.902 4.181 |
| VASP | supercell | pbesol | 420 eV | 103 | one point | -1 | −605.28545 | 2.564 2.598 3.907 4.186 |
| VASP | supercell | pbesol | 420 eV | 103 | one point | -1 | −605.19863 | 2.514 2.611 3.944 4.180 |
| VASP | supercell | pbesol | 420 eV | 103 | one point | -1 | −605.19611 | 2.510 2.601 3.940 4.171 |
| VASP | supercell | pbesol | 420 eV | 103 | one point | -1 | −605.15152 | 2.495 2.528 3.946 4.183 |
| VASP | supercell | pbesol | 420 eV | 103 | one point | -1 | −605.21714 | 2.527 2.554 3.949 4.181 |
| VASP | supercell | pbesol | 420 eV | 103 | one point | +1 | −610.38089 | 2.250 2.405 2.493 3.941 |
| VASP | supercell | pbesol | 420 eV | 103 | one point | +1 | −610.37701 | 2.251 2.405 2.491 3.940 |
| VASP | supercell | pbesol | 420 eV | 103 | one point | +1 | −608.45044 | 2.534 2.588 3.606 3.899 |
| VASP | supercell | pbesol | 420 eV | 103 | one point | -1 | −602.08203 | 2.750 3.080 3.855 4.119 |
| VASP | supercell | pbesol | 420 eV | 103 | one point |  | −607.89933 | 2.421 2.489 3.924 4.239; 2.348 2.537 2.589 3.929 |
| VASP | supercell | pbesol | 420 eV | 103 | one point |  | −605.26902 | 2.603 3.031 3.836 4.160; 2.551 2.795 3.469 3.862 |
| VASP | supercell | pbesol | 420 eV | 103 | one point |  | −607.90164 | 2.422 2.477 3.926 4.239; 2.337 2.533 2.581 3.931 |
| VASP | supercell | r2scan+rvv10 | 420 eV | 104 | one point |  | −1101.59607 | 2.923 2.969 4.921 5.012 |
| VASP | supercell | r2scan+rvv10 | 420 eV | 103 | one point | -1 | −1076.77750 | 2.746 2.791 4.719 4.854 |
| VASP | supercell | r2scan+rvv10 | 420 eV | 103 | one point | +1 | −1080.27644 | 2.792 2.843 4.040 4.608 |
| VASP | supercell | r2scan+rvv10 | 420 eV | 103 | one point |  | −1076.93395 | 2.795 3.219 4.626 4.819; 2.790 3.145 3.994 4.663 |
